# A search for the first reaction for S1: Na5SbO

Its self-consistent runs, the preliminary ones and those for corrections included. Energies and band edges depend on the cutoff and k-points, and different programs and functionals share no zero
| Program | Functional | Cutoff (eV) | Cell | Å³/atom | k-points | Energy (eV) | Pressure (GPa) | Largest force (eV/Å) |
| --- | --- | --- | --- | --- | --- | --- | --- | --- |
| VASP | r2scan+rvv10 (spin) | 500 | Na2O1 | 13.767 | 10 | −16.54426 |  | 0.0000 |
| VASP | r2scan+rvv10 | 600 | Na2O1 | 13.576 | 8 | −16.54384 | −0.017 | 0.0000 |
| VASP | r2scan+rvv10 | 600 | Na2O1 | 13.576 | 29 | −16.54560 | 0.182 | 0.0000 |
| VASP | r2scan+rvv10 (spin) | 500 | Na6Sb2 | 29.037 | 8 | −74.83797 |  | 0.0082 |
| VASP | r2scan+rvv10 | 600 | Na6Sb2 | 28.621 | 8 | −74.84771 | −0.001 | 0.0019 |
| VASP | r2scan+rvv10 | 600 | Na6Sb2 | 28.621 | 21 | −74.87872 | 0.055 | 0.0013 |
| VASP | r2scan+rvv10 (spin) | 500 | Na12Ta4O16 | 12.094 | 8 | −416.73594 |  | 0.1168 |
| VASP | r2scan+rvv10 | 600 | Na12Ta4O16 | 11.899 | 6 | −416.77788 | −0.014 | 0.0222 |
| VASP | r2scan+rvv10 | 600 | Na12Ta4O16 | 11.899 | 24 | −416.77931 | −0.015 | 0.0214 |
| VASP | r2scan+rvv10 (spin) | 500 | Na18Sb6 | 29.055 | 4 | −224.53377 |  | 0.0407 |
| VASP | r2scan+rvv10 | 600 | Na18Sb6 | 28.535 | 4 | −224.57465 | 0.033 | 0.0148 |
| VASP | r2scan+rvv10 | 600 | Na18Sb6 | 28.535 | 12 | −224.64520 | 0.100 | 0.0162 |
| VASP | r2scan+rvv10 (spin) | 500 | Ta6O1 | 16.266 | 16 | −314.52882 |  | 0.3526 |
| VASP | r2scan+rvv10 | 600 | Ta6O1 | 16.142 | 28 | −314.52068 | 0.037 | 0.0279 |
| VASP | r2scan+rvv10 (spin) | 500 | Ta6O1 | 16.142 | 64 | −314.50936 |  | 0.0535 |
| VASP | r2scan+rvv10 | 500 | Ta6O1 | 16.142 | 64 | −314.50936 |  | 0.0522 |
| VASP | r2scan+rvv10 | 600 | Ta6O1 | 16.142 | 124 | −314.55446 | −0.072 | 0.0327 |
